# The study of a defect in HSE06 for S4: NaZn2AsSe

Its self-consistent runs, the preliminary ones and those for corrections included. Energies and band edges depend on the cutoff and k-points, and different programs and functionals share no zero. A gap that is reported also takes in k-points off these meshes
| Program | Functional | Cutoff (eV) | Cell | Å³/atom | k-points | Energy (eV) | Band edges on its mesh (eV) | Pressure (GPa) | Largest force (eV/Å) |
| --- | --- | --- | --- | --- | --- | --- | --- | --- | --- |
| Our DFT code | r2scan+rvv10 | 500 | Na2Zn4As2Se2 | 21.062 | 14 | −36961.69300 | 7.4304 8.3139 | −0.041 | 0.0404 |
| Our DFT code | r2scan+rvv10 | 500 | Na2Zn4As2Se2 | 21.101 | 16 | −36961.71075 | 7.4407 8.2926 | 0.001 | 0.0009 |
| Our DFT code | r2scan+rvv10 | 500 | Na2Zn4As2Se2 | 21.101 | 38 | −36961.72103 | 7.4388 8.2923 | 0.004 | 0.0020 |
| Our DFT code | r2scan+rvv10 | 500 | Na2Zn4As2Se2 | 21.101 | 27 | −36961.72115 | 7.4387 8.2923 | 0.004 | 0.0020 |
| Our DFT code | r2scan (the frozen core as stored) | 500 | Na2Zn4As2Se2 | 21.101 | 14 | −36972.26208 | 7.4559 8.3420 | 0.788 | 0.0117 |
| Our DFT code | r2scan (the frozen core as stored) | 500 | Na2Zn4As2Se2 | 21.101 | 27 | −36972.28815 | 7.4520 8.3410 | 0.787 | 0.0084 |
| Our DFT code | r2scan (the frozen core as stored) | 500 | Na2Zn4As2Se2 | 21.101 | 27 | −36972.28815 | 7.4520 8.3410 |  |  |
| Our DFT code | hse06 (the frozen core as stored) | 500 | Na2Zn4As2Se2 | 21.101 | 16 | −36911.12483 | 7.2150 8.4615 |  |  |
| Our DFT code | r2scan (the frozen core as stored) | 500 | Na2Zn4As2Se2 | 21.101 | 16 | −36972.27801 | 7.4539 8.3413 | 0.784 | 0.0100 |
| VASP | r2scan | 330 | Na2Zn4As2Se2 | 21.101 | 16 | −107.67247 |  | 0.676 | 0.0284 |
| VASP | r2scan+rvv10 | 330 | Na2Zn4As2Se2 | 21.101 | 16 | −105.08786 |  | −0.002 | 0.0380 |
| Our DFT code | r2scan | 500 | Na2Zn4As2Se2 | 21.101 | 14 | −36972.26080 | 7.4586 8.3458 | 0.796 | 0.0109 |
| Our DFT code | r2scan | 500 | Na2Zn4As2Se2 | 21.101 | 27 | −36972.28684 | 7.4546 8.3447 | 0.794 | 0.0081 |
| Our DFT code | r2scan | 500 | Na2Zn4As2Se2 | 21.101 | 19 | −36972.28652 | 7.4548 8.3447 |  |  |
| Our DFT code | r2scan | 500 | Na2Zn4As2Se2 | 21.101 | 43 | −36972.28653 | 7.4548 8.3447 |  |  |
| Our DFT code | r2scan | 500 | Na2Zn4As2Se2 | 21.101 | 164 | −36972.28675 | 7.4547 8.3447 |  |  |

Its other runs
| Program | Run | Functional | Cutoff or basis | Atoms | k-mesh | Charge | Energy (eV) | Levels round the gap (eV) |
| --- | --- | --- | --- | --- | --- | --- | --- | --- |
| VASP | supercell | pbesol | 300 eV | 70 | one point |  | −226.55305 | 2.354 2.492 3.871 4.011 |
| VASP | supercell | pbesol | 300 eV | 70 | one point | -1 | −222.97498 | 2.297 2.747 3.830 3.979 |
| VASP | supercell | pbesol | 300 eV | 70 | one point | -1 | −224.26908 | 2.285 2.539 3.874 4.050 |
| VASP | supercell | pbesol | 300 eV | 70 | one point | +1 | −229.28406 | 1.831 2.360 2.502 3.936 |
| VASP | supercell | pbesol | 300 eV | 70 | one point | +1 | −229.27850 | 1.831 2.356 2.499 3.931 |
| VASP | supercell | pbesol | 300 eV | 70 | one point | +1 | −229.27462 | 1.833 2.353 2.498 3.933 |
| VASP | supercell | pbesol | 300 eV | 70 | one point |  | −226.80268 | 2.315 2.455 3.928 4.090; 1.852 2.367 2.545 3.930 |
| VASP | supercell | pbesol | 300 eV | 70 | one point |  | −226.80058 | 2.307 2.447 3.929 4.092; 1.848 2.362 2.534 3.932 |
| VASP | supercell | r2scan+rvv10 | 330 eV | 70 | one point |  | −735.65948 | 2.092 2.235 4.149 4.252 |
| VASP | supercell | r2scan+rvv10 | 330 eV | 70 | one point | -1 | −728.48154 | 2.015 2.268 4.143 4.280 |
| VASP | supercell | r2scan+rvv10 | 330 eV | 70 | one point |  | −730.76619 | 2.012 2.159 4.205 4.333; 1.603 2.114 2.305 4.207 |
| VASP | supercell distorted for a carrier | pbesol | 300 eV | 70 | one point | -1 | −223.96899 | 2.166 2.941 3.746 3.979 |
| VASP | supercell distorted for a carrier | pbesol | 300 eV | 70 | one point | -1 | −224.00079 | 2.197 2.804 3.798 4.009 |
| VASP | supercell distorted for a carrier | pbesol | 300 eV | 70 | one point | -1 | −223.97725 | 2.180 2.942 3.751 3.984 |
| VASP | supercell distorted for a carrier | pbesol | 300 eV | 70 | one point | -1 | −223.99337 | 2.171 2.928 3.747 3.982 |
| VASP | supercell distorted for a carrier | r2scan+rvv10 | 330 eV | 70 | one point | -1 | −728.19503 | 1.917 2.554 4.055 4.228 |
| VASP | supercell | pbesol | 300 eV | 70 | one point | -1 | −224.26946 | 2.293 2.539 3.883 4.054 |
| VASP | supercell | hse06 | 330 eV | 70 | one point |  | −243.26249 | 1.676 1.933 4.459 4.536; 1.342 1.922 2.317 4.462 |
| VASP | supercell | hse06 | 330 eV | 70 | one point | -1 | −241.04040 | 1.728 1.991 4.383 4.478 |
| VASP | supercell | hse06 | 330 eV | 70 | one point |  | −243.14905 | 1.806 1.959 4.381 4.442 |
